# A pull to the peak of the stress for S1: Se4Si3Cl4

Its self-consistent runs, the preliminary ones and those for corrections included. Energies and band edges depend on the cutoff and k-points, and different programs and functionals share no zero. A gap that is reported also takes in k-points off these meshes
| Program | Functional | Cutoff (eV) | Cell | Å³/atom | k-points | Energy (eV) | Band edges on its mesh (eV) | Pressure (GPa) | Largest force (eV/Å) |
| --- | --- | --- | --- | --- | --- | --- | --- | --- | --- |
| Our DFT code | r2scan+rvv10 | 500 | Si6Se8Cl8 | 27.841 | 16 | −56329.35250 | 3.0549 6.0188 | −0.185 | 0.0004 |
| Our DFT code | r2scan+rvv10 | 500 | Si6Se8Cl8 | 28.120 | 16 | −56329.34409 | 2.9527 5.9294 | −0.281 | 0.0027 |
| Our DFT code | r2scan+rvv10 | 500 | Si6Se8Cl8 | 28.120 | 16 | −56329.34876 | 2.9551 5.9270 | −0.263 | 0.0006 |
| Our DFT code | r2scan+rvv10 | 500 | Si6Se8Cl8 | 27.840 | 16 | −56329.34591 | 3.0548 6.0199 | −0.186 | 0.0003 |
| Our DFT code | r2scan+rvv10 | 500 | Si6Se8Cl8 | 27.840 | 16 | −56329.35140 | 3.0553 6.0212 | −0.178 | 0.0010 |
| Our DFT code | r2scan+rvv10 | 500 | Si6Se8Cl8 | 27.840 | 16 | −56329.34721 | 3.0592 6.0191 | −0.181 | 0.0009 |
| Our DFT code | r2scan+rvv10 | 500 | Si6Se8Cl8 | 27.558 | 16 | −56329.35731 | 3.1603 6.1107 | −0.063 | 0.0005 |
| Our DFT code | r2scan+rvv10 | 500 | Si6Se8Cl8 | 27.602 | 16 | −56329.35743 | 3.1439 6.0964 | −0.082 | 0.0007 |
| Our DFT code | r2scan+rvv10 | 500 | Si6Se8Cl8 | 27.183 | 16 | −56329.24398 | 3.2893 6.1224 | −0.017 | 0.0006 |
| Our DFT code | r2scan+rvv10 | 500 | Si6Se8Cl8 | 28.045 | 16 | −56329.27993 | 2.9208 5.8435 | −0.410 | 0.0007 |
| Our DFT code | r2scan+rvv10 | 500 | Si6Se8Cl8 | 27.989 | 16 | −56329.28065 | 2.9395 5.8604 | −0.385 | 0.0018 |
| Our DFT code | r2scan+rvv10 | 500 | Si6Se8Cl8 | 27.965 | 16 | −56329.28072 | 2.9477 5.8681 | −0.378 | 0.0023 |
| Our DFT code | r2scan+rvv10 | 500 | Si6Se8Cl8 | 28.390 | 16 | −56329.04019 | 2.8167 5.6274 | −0.623 | 0.0008 |
| Our DFT code | r2scan+rvv10 | 500 | Si6Se8Cl8 | 28.717 | 16 | −56329.04177 | 2.6767 5.5265 | −0.740 | 0.0011 |
| Our DFT code | r2scan+rvv10 | 500 | Si6Se8Cl8 | 28.601 | 16 | −56329.04204 | 2.7192 5.5602 | −0.705 | 0.0008 |
| Our DFT code | r2scan+rvv10 | 500 | Si6Se8Cl8 | 29.198 | 16 | −56328.68592 | 2.5800 5.3063 | −0.920 | 0.0005 |
| Our DFT code | r2scan+rvv10 | 500 | Si6Se8Cl8 | 29.279 | 16 | −56328.68560 | 2.5435 5.2812 | −0.949 | 0.0015 |
| Our DFT code | r2scan+rvv10 | 500 | Si6Se8Cl8 | 29.927 | 16 | −56328.24160 | 2.3946 4.7441 | −1.152 | 0.0018 |
| Our DFT code | r2scan+rvv10 | 500 | Si6Se8Cl8 | 29.912 | 16 | −56328.24075 | 2.3984 4.7491 | −1.149 | 0.0004 |
| Our DFT code | r2scan+rvv10 | 500 | Si6Se8Cl8 | 30.516 | 16 | −56327.72097 | 2.2486 4.1812 | −1.354 | 0.0027 |
| Our DFT code | r2scan+rvv10 | 500 | Si6Se8Cl8 | 30.446 | 16 | −56327.71899 | 2.2676 4.2016 | −1.334 | 0.0075 |
| Our DFT code | r2scan+rvv10 | 500 | Si6Se8Cl8 | 30.948 | 16 | −56327.12839 | 2.1220 3.6910 | −1.530 | 0.0087 |
| Our DFT code | r2scan+rvv10 | 500 | Si6Se8Cl8 | 30.905 | 16 | −56327.12686 | 2.1298 3.7031 | −1.524 | 0.0057 |
| Our DFT code | r2scan+rvv10 | 500 | Si6Se8Cl8 | 30.792 | 16 | −56327.12159 | 2.1562 3.7346 | −1.498 | 0.0118 |
| Our DFT code | r2scan+rvv10 | 500 | Si6Se8Cl8 | 30.866 | 16 | −56327.12498 | 2.1384 3.7162 | −1.520 | 0.0060 |
| Our DFT code | r2scan+rvv10 | 500 | Si6Se8Cl8 | 31.249 | 16 | −56326.47420 | 2.0437 3.2752 | −1.696 | 0.0029 |
| Our DFT code | r2scan+rvv10 | 500 | Si6Se8Cl8 | 31.162 | 16 | −56326.47143 | 2.0651 3.2992 | −1.680 | 0.0103 |
| Our DFT code | r2scan+rvv10 | 500 | Si6Se8Cl8 | 31.116 | 16 | −56326.47061 | 2.0773 3.3138 | −1.673 | 0.0041 |
| Our DFT code | r2scan+rvv10 | 500 | Si6Se8Cl8 | 31.312 | 16 | −56325.88947 | 2.0557 2.9753 | −1.972 | 0.0025 |
| Our DFT code | r2scan+rvv10 | 500 | Si6Se8Cl8 | 31.312 | 31 | −56325.88953 | 2.0592 2.9753 | −1.972 | 0.0025 |
| Our DFT code | r2scan+rvv10 | 500 | Si6Se8Cl8 | 30.746 | 31 | −56325.90335 | 2.2438 3.1411 | −1.860 | 0.0034 |
| Our DFT code | r2scan+rvv10 | 500 | Si6Se8Cl8 | 30.521 | 31 | −56325.91810 | 2.3516 3.2092 | −1.822 | 0.0023 |
| Our DFT code | r2scan+rvv10 | 500 | Si6Se8Cl8 | 30.749 | 31 | −56325.91916 | 2.2751 3.1426 | −1.872 | 0.0067 |
| Our DFT code | r2scan+rvv10 | 500 | Si6Se8Cl8 | 30.794 | 31 | −56325.91910 | 2.2597 3.1300 | −1.877 | 0.0034 |
| Our DFT code | r2scan+rvv10 | 500 | Si6Se8Cl8 | 30.812 | 31 | −56325.91897 | 2.2522 3.1256 | −1.884 | 0.0123 |
| Our DFT code | r2scan+rvv10 | 500 | Si6Se8Cl8 | 30.817 | 31 | −56325.91862 | 2.2494 3.1250 | −1.886 | 0.0054 |
| Our DFT code | r2scan+rvv10 | 500 | Si6Se8Cl8 | 30.790 | 31 | −56325.91896 | 2.2593 3.1322 | −1.876 | 0.0048 |
| Our DFT code | r2scan+rvv10 | 500 | Si6Se8Cl8 | 30.328 | 31 | −56325.14236 | 2.4962 2.9913 | −1.877 | 0.0045 |
| Our DFT code | r2scan+rvv10 | 500 | Si6Se8Cl8 | 30.857 | 31 | −56325.16260 | 2.3102 2.8434 | −1.927 | 0.0037 |
| Our DFT code | r2scan+rvv10 | 500 | Si6Se8Cl8 | 31.782 | 31 | −56325.16831 | 2.0038 2.5921 | −2.075 | 0.0045 |
| Our DFT code | r2scan+rvv10 | 500 | Si6Se8Cl8 | 31.305 | 31 | −56325.18047 | 2.1429 2.7247 | −2.001 | 0.0034 |
| Our DFT code | r2scan+rvv10 | 500 | Si6Se8Cl8 | 31.087 | 31 | −56325.18654 | 2.2022 2.7856 | −1.960 | 0.0042 |
| Our DFT code | r2scan+rvv10 | 500 | Si6Se8Cl8 | 30.927 | 31 | −56325.19059 | 2.2340 2.8293 | −1.934 | 0.0046 |
| Our DFT code | r2scan+rvv10 | 500 | Si6Se8Cl8 | 30.958 | 31 | −56325.19129 | 2.2255 2.8210 | −1.940 | 0.0046 |
| Our DFT code | r2scan+rvv10 | 500 | Si6Se8Cl8 | 30.951 | 31 | −56325.19174 | 2.2267 2.8231 | −1.945 | 0.0046 |
| Our DFT code | r2scan+rvv10 | 500 | Si6Se8Cl8 | 31.066 | 31 | −56324.48163 | 2.2050 2.5210 | −1.785 | 0.0077 |
| Our DFT code | r2scan+rvv10 | 500 | Si6Se8Cl8 | 31.141 | 31 | −56328.45169 | 2.2028 4.8922 | 0.157 | 0.0008 |
| Our DFT code | r2scan+rvv10 | 500 | Si6Se8Cl8 | 31.341 | 16 | −56328.54173 | 2.1211 4.8106 | −0.023 | 0.0039 |
| Our DFT code | r2scan+rvv10 | 500 | Si6Se8Cl8 | 31.098 | 16 | −56328.61963 | 2.2184 4.8300 | −0.128 | 0.0059 |
| Our DFT code | r2scan+rvv10 | 500 | Si6Se8Cl8 | 30.493 | 16 | −56328.65981 | 2.4512 4.9542 | 0.018 | 0.0017 |
| Our DFT code | r2scan+rvv10 | 500 | Si6Se8Cl8 | 30.200 | 16 | −56328.67228 | 2.5634 5.0177 | 0.111 | 0.0028 |
| Our DFT code | r2scan+rvv10 | 500 | Si6Se8Cl8 | 29.766 | 16 | −56328.68312 | 2.6678 5.1766 | 0.223 | 0.0012 |
| Our DFT code | r2scan+rvv10 | 500 | Si6Se8Cl8 | 30.119 | 16 | −56328.69263 | 2.5511 5.0798 | 0.107 | 0.0033 |
| Our DFT code | r2scan+rvv10 | 500 | Si6Se8Cl8 | 30.466 | 16 | −56328.69744 | 2.4319 5.0066 | 0.003 | 0.0024 |
| Our DFT code | r2scan+rvv10 | 500 | Si6Se8Cl8 | 30.589 | 16 | −56328.69796 | 2.3937 4.9764 | −0.025 | 0.0033 |
| Our DFT code | r2scan+rvv10 | 500 | Si6Se8Cl8 | 30.610 | 16 | −56328.69804 | 2.3863 4.9740 | −0.030 | 0.0053 |
| Our DFT code | r2scan+rvv10 | 500 | Si6Se8Cl8 | 30.623 | 16 | −56328.69808 | 2.3818 4.9729 | −0.034 | 0.0044 |
| Our DFT code | r2scan+rvv10 | 500 | Si6Se8Cl8 | 30.608 | 16 | −56328.69808 | 2.3881 4.9734 | −0.031 | 0.0074 |
| Our DFT code | r2scan+rvv10 | 500 | Si6Se8Cl8 | 30.877 | 31 | −56325.55621 | 2.2416 2.9745 | −1.921 | 0.0008 |
| Our DFT code | r2scan+rvv10 | 500 | Si6Se8Cl8 | 31.014 | 31 | −56324.83035 | 2.2119 2.6729 | −1.930 | 0.0033 |
| Our DFT code | r2scan+rvv10 | 500 | Si6Se8Cl8 | 31.012 | 31 | −56324.83068 | 2.2162 2.6743 | −1.931 | 0.0103 |
| Our DFT code | r2scan+rvv10 | 500 | Si6Se8Cl8 | 31.029 | 31 | −56324.83043 | 2.2145 2.6709 | −1.927 | 0.0015 |
